# Infrared spectrum and reflectivity: Mn2Si3S9O, polymorph F2

The nominal charges in Mn2Si3S9O are Mn +4, Si +4, S -2 and O -2.

Settings, polymorph F2 of Mn2Si3S9O
Our DFT code, 500 eV, 0 K, no spin–orbit coupling; structure and forces: r²SCAN+rVV10 with a Hubbard U of 3.3 eV on Mn; field response: HSE06
U of 3.3 eV on Mn: the same as in the magnetic calculations, where it is calculated by linear response
state that was run: F2-1
collinear spins, 0.0 μB in the cell: opposed moments (2 Mn up, 2 Mn down), reached from a parallel start; the lowest order of the magnetic calculations needs a larger cell
error bars cover: for a frequency the k-mesh, cutoff, step and force noise, and for strengths the field's k-mesh; never the functional's error or temperature
not calculated: line widths, overtones, free carriers

Strongest infrared lines, then the highest, polymorph F2 of Mn2Si3S9O (87 allowed)
cm⁻¹          symmetry  km/mol per formula unit  share  kinetic energy; motion
1058.1        A         1385                     21%    O 79%, Si 21%; stretches Si–O out of phase
1110.0 ± 3.8  A         639                      10%    O 81%, Si 19%; stretches Si–O out of phase
603.8         A         467                      7%     Si 69%, S 30%; stretches Si–S
462.2         A         298                      5%     S 56%, Si 43%; stretches Si–S
566.4         A         297                      4%     Si 64%, S 35%; stretches Si–S
694.0         A         29.2                     0%     Si 81%; stretches Si–O symmetrically
whole strength: 6598 ± 1 km/mol per formula unit, unsettled on its k-mesh (the bar is only the change on another k-mesh)
widest bands in which a diagonal entry of the undamped permittivity is negative (a weak mode's narrow break can end one,
  so the unbroken band may be wider): 604–616 cm⁻¹ along x; 604–612 cm⁻¹ along y; 1058–1074 cm⁻¹ along z
highest longitudinal mode: 1128 cm⁻¹ (8.9 µm)
the widest bands were found on a grid that stops at some weak modes' narrow breaks and steps over others; with no break under 0.5 cm⁻¹ ending one, the widest is 517–526 cm⁻¹ along y; only bands with an end that moves by over 3% are named, and only for this ordering
